# Thermal expansion and heat capacity: AlAsXeO5, polymorph S17

The nominal charges in AlAsXeO5 are Al +3, As +5, Xe +2 and O -2.

The phonons here are calculated in the learned interatomic potential that was used for the structure search.

## Polymorph S17

The structure (P1, 64 atoms) was taken from DFT and relaxed again in the learned potential, since phonons need a structure at rest in the forces that are used. Its volume went from 20.800 to 20.728 Å³ per atom, a change of −0.3%, and the furthest that an atom moved within the cell was 0.566 Å. The conventional cell is then a = 5.527, b = 9.584 and c = 25.466 Å, with α = 98.4°, β = 96.2° and γ = 90.0°.

The force constants come from moving each of the 64 atoms of the primitive cell by ±0.02 Å along three axes, in a supercell of 2176 atoms. On a mesh of 12×8×2 wave vectors, which avoids Γ, the frequencies reach 47.51 THz and average 12.05 THz. As interpolated, the lowest is imaginary, at 0.26i THz, and the 0.46% of the modes that are imaginary or under 0.1 THz are left out of every sum.

The softest interpolated modes were calculated again in supercells that hold their wave vectors, which are given in the conventional cell's reciprocal axes.

| q | Atoms in the supercell | Lowest mode as interpolated (THz) | Calculated directly (THz) |
| --- | --- | --- | --- |
| (1/2, 0, 0) | 128 | 0.27i | 0.27i |

The harmonic modes give the following.

| T (K) | Heat capacity at a fixed cell (J/(K mol of atoms)) | Vibrational entropy (J/(K mol of atoms)) |
| --- | --- | --- |
| 50 | 6.32 | 5.82 |
| 100 | 10.45 | 11.59 |
| 150 | 13.21 | 16.38 |
| 200 | 15.23 | 20.47 |
| 250 | 16.79 | 24.04 |
| 300 | 18.04 | 27.22 |
| 350 | 19.06 | 30.08 |
| 400 | 19.90 | 32.68 |
| 450 | 20.59 | 35.06 |
| 500 | 21.16 | 37.26 |
| 600 | 22.03 | 41.20 |
| 700 | 22.64 | 44.65 |
| 800 | 23.08 | 47.70 |
| 900 | 23.40 | 50.44 |
| 1000 | 23.64 | 52.92 |

As a test, six supercells were drawn from the harmonic phonons' own distribution of displacements, with zero-point motion. This is the rms force that the harmonic constants miss in them, as a share of the whole, at the first of 100, 300 and 600 K where it passes 40%. The test's supercell is smaller than the phonons', and has harmonic constants of its own. A large share need not shift an element's mean frequency much.

| T (K) | All atoms of S17 | O | Al | As | Xe |
| --- | --- | --- | --- | --- | --- |
| 300 | 52% | 60% | 23% | 22% | 68% |

Polymorph S17's thermal expansion couldn't be calculated. To first order, warming to 300 K would strain it by 1.5% in the mean and 5.0% along one direction, and that theory is used only up to 1.7% and 3%. On the 12×8×2 mesh that gives the expansion, which can miss softer modes between its points, its lowest interpolated branch reaches 0.26i THz, and so soft a branch can make the strains from warming far too large. For these phonons DFT's structure of S17 was relaxed afresh in the learned potential, which changed it by −0.3% in volume and up to 0.57 Å in an atom's place. The phonons are those of the result, which can differ from the search's structure too. With the force constants interpolated between the supercell's own wave vectors, S17 has imaginary modes down to 0.27i THz, which are left out of any sum that meets them. At q = (1/2, 0, 0) in the conventional cell's reciprocal axes, interpolation gives 0.27i THz, and a supercell that holds that wave vector gives 0.27i THz. So the potential has a weak instability there, and values that hang on the lowest modes are unsure. The potential has no spins, so magnetic order, its heat capacity and its coupling to the lattice are left out. In S17 52% of the rms force at 300 K isn't harmonic, so its values at that temperature and above are rough. No separate long-range electric term is added to the phonons, so the splitting of longitudinal from transverse optical modes is missing at Γ and rough near it. Values above room temperature assume that the phase survives.
